# Searches of neighbouring compositions: Cs5K5Rb6Tl5Au6Cl18F9

DFT here is VASP in r²SCAN+rVV10. “The potential” is a learned interatomic potential.

CsKRbTlAuCl3F2, as DFT relaxed it:
Cm; a 17.916, b 3.916, c 7.686, α 90.0, β 97.9, γ 90.0
Cs 2a 0.744 0.000 0.773
K 2a 0.311 0.500 0.269
Rb 2a 0.518 0.000 0.435
Tl 2a 0.442 0.000 0.980
Au 2a 0.619 0.500 0.072
Cl 2a 0.665 0.500 0.363
Cl 2a 0.362 0.000 0.582
Cl 2a 0.579 0.500 0.776
F 2a 0.309 0.000 0.036
F 2a 0.451 0.500 0.213
Cs has 8 Cl/F at 2.94–3.81 Å; Rb has 7 Cl/F at 2.76–3.39 Å; K has 7 Cl/F at 2.60–3.42 Å; Tl has 4 Cl/F at 2.49–3.20 Å; Au has 2 Cl at 2.28 Å.

The relaxation of CsKRbTlAuCl3F2 on the coarser k-mesh, printed by the script:
step   energy/eV  volume/Å³  force/(eV/Å)  pressure/GPa  cycles
   1   -194.5195     268.09        0.1376         0.178      12
   2  -194.51538    262.763        0.1388         0.592      24
   3  -194.52684    266.913        0.0227          0.03      26
   4  -194.52704     267.06        0.0044         0.036      15

VASP's OSZICAR for CsKRbTlAuCl3F2, on the final 6×3×3 k-mesh:
       N       E                     dE             d eps       ncg     rms          rms(c)
DAV:   1    -0.194646347650E+03   -0.19465E+03   -0.34256E+00  5624   0.204E+01    0.241E+01
DAV:   2    -0.194577073184E+03    0.69274E-01   -0.55318E-01  5936   0.689E+00    0.160E+01
DAV:   3    -0.194538251757E+03    0.38821E-01   -0.30327E-01  6000   0.695E+00    0.628E+00
DAV:   4    -0.194530225664E+03    0.80261E-02   -0.86428E-02  5568   0.326E+00    0.610E-01
DAV:   5    -0.194528370455E+03    0.18552E-02   -0.17941E-02  6432   0.976E-01    0.800E-01
DAV:   6    -0.194527821078E+03    0.54938E-03   -0.26705E-03  6896   0.595E-01    0.424E-01
DAV:   7    -0.194527159040E+03    0.66204E-03   -0.15661E-03  6408   0.366E-01    0.345E-01
DAV:   8    -0.194527183271E+03   -0.24231E-04   -0.41013E-04  6608   0.197E-01    0.105E-01
DAV:   9    -0.194527172478E+03    0.10792E-04   -0.77050E-05  6568   0.656E-02    0.127E-01
DAV:  10    -0.194527153289E+03    0.19189E-04   -0.48818E-05  6200   0.106E-01    0.222E-02
DAV:  11    -0.194527153424E+03   -0.13411E-06   -0.31315E-05  5000   0.344E-02    0.158E-02
DAV:  12    -0.194527153075E+03    0.34840E-06   -0.25252E-06  3040   0.281E-02
   1 F= -.19452715E+03 E0= -.19452715E+03  d E =-.119047E-45

Cs2K2Rb2Tl2Au2Cl7F3, as DFT relaxed it:
P1; a 7.683, b 8.316, c 9.687, α 88.7, β 78.8, γ 72.3
Cs 0.441 0.890 0.208
Cs 0.109 0.017 0.615
K 0.006 0.291 0.986
K 0.655 0.597 0.799
Rb 0.140 0.514 0.602
Rb 0.983 0.739 0.012
Tl 0.478 0.433 0.175
Tl 0.619 0.076 0.769
Au 0.768 0.978 0.401
Au 0.780 0.464 0.401
Cl 0.062 0.279 0.304
Cl 0.716 0.112 0.055
Cl 0.481 0.176 0.456
Cl 0.339 0.431 0.894
Cl 0.508 0.657 0.508
Cl 0.047 0.773 0.340
Cl 0.312 0.933 0.898
F 0.937 0.335 0.742
F 0.713 0.570 0.058
F 0.883 0.789 0.756
Cs has 7 Cl/F at 2.77–3.69 Å; Rb has 6 Cl/F at 2.65–3.43 Å; K has 6 Cl/F at 2.52–3.21 Å; Tl has 4 or 5 Cl/F at 2.49–3.42 Å; Au has 2 Cl at 2.28–2.29 Å.

The relaxation of Cs2K2Rb2Tl2Au2Cl7F3 on the coarser k-mesh, printed by the script:
step   energy/eV  volume/Å³  force/(eV/Å)  pressure/GPa  cycles
   1  -390.20258    579.721        0.1279          0.18      13
   2  -390.18904    591.387        0.1229        -0.123      20
   3  -390.21269    578.033        0.0158         0.053      16

VASP's OSZICAR for Cs2K2Rb2Tl2Au2Cl7F3, on the final 3×3×3 k-mesh:
       N       E                     dE             d eps       ncg     rms          rms(c)
DAV:   1    -0.390529281510E+03   -0.39053E+03   -0.91331E+00  5720   0.272E+01    0.594E+01
DAV:   2    -0.390345552824E+03    0.18373E+00   -0.15179E+00  5824   0.910E+00    0.365E+01
DAV:   3    -0.390245780088E+03    0.99773E-01   -0.84912E-01  5952   0.670E+00    0.611E+00
DAV:   4    -0.390221708161E+03    0.24072E-01   -0.18130E-01  5896   0.370E+00    0.189E+00
DAV:   5    -0.390217207701E+03    0.45005E-02   -0.34867E-02  6664   0.106E+00    0.787E-01
DAV:   6    -0.390216560171E+03    0.64753E-03   -0.65650E-03  6488   0.652E-01    0.126E+00
DAV:   7    -0.390213636133E+03    0.29240E-02   -0.52374E-03  5944   0.521E-01    0.692E-01
DAV:   8    -0.390213919111E+03   -0.28298E-03   -0.17285E-03  6344   0.243E-01    0.392E-01
DAV:   9    -0.390213720026E+03    0.19909E-03   -0.60739E-04  6376   0.166E-01    0.919E-02
DAV:  10    -0.390213578174E+03    0.14185E-03   -0.40688E-04  6184   0.181E-01    0.828E-02
DAV:  11    -0.390213572878E+03    0.52957E-05   -0.21956E-04  5880   0.781E-02    0.185E-01
DAV:  12    -0.390213572164E+03    0.71482E-06   -0.55380E-05  5048   0.487E-02
   1 F= -.39021357E+03 E0= -.39021357E+03  d E =-.550668E-75

Cs2K2Rb3Tl2Au3Cl8F4, as DFT relaxed it:
P1; a 4.192, b 15.330, c 21.187, α 97.5, β 90.6, γ 90.2
Cs 0.011 0.362 0.009
Cs 0.996 0.083 0.823
Cs 0.011 0.861 0.007
Cs 0.996 0.583 0.823
K 0.465 0.759 0.351
K 0.983 0.602 0.494
K 0.490 0.463 0.642
K 0.489 0.145 0.493
Rb 0.002 0.134 0.183
Rb 0.980 0.853 0.499
Rb 0.985 0.671 0.669
Rb 0.973 0.041 0.331
Rb 0.987 0.358 0.509
Rb 0.476 0.266 0.355
Tl 0.936 0.552 0.323
Tl 0.488 0.962 0.645
Tl 0.053 0.638 0.181
Tl 0.513 0.216 0.670
Au 0.510 0.114 0.008
Au 0.256 0.319 0.809
Au 0.254 0.410 0.192
Au 0.516 0.612 0.008
Au 0.269 0.819 0.814
Au 0.252 0.902 0.191
Cl 0.525 0.481 0.121
Cl 0.511 0.229 0.088
Cl 0.998 0.380 0.730
Cl 0.478 0.955 0.423
Cl 0.967 0.831 0.260
Cl 0.508 0.493 0.930
Cl 0.500 0.255 0.888
Cl 0.483 0.732 0.563
Cl 0.507 0.977 0.120
Cl 0.521 0.729 0.086
Cl 0.003 0.878 0.735
Cl 0.480 0.469 0.425
Cl 0.960 0.335 0.258
Cl 0.508 0.996 0.931
Cl 0.508 0.752 0.892
Cl 0.999 0.086 0.590
F 0.479 0.625 0.267
F 0.492 0.074 0.730
F 0.967 0.702 0.403
F 0.988 0.513 0.589
F 0.484 0.120 0.272
F 0.490 0.597 0.728
F 0.984 0.198 0.424
F 0.491 0.295 0.570
Cs has 7 or 8 Cl/F at 2.86–3.54 Å; Rb has 5 to 7 Cl/F at 2.65–3.40 Å; K has 6 Cl/F at 2.54–3.19 Å; Tl has 5 to 7 Cl/F at 2.32–3.47 Å; Au has 2 Cl at 2.28–2.29 Å.

The relaxation of Cs2K2Rb3Tl2Au3Cl8F4 on the coarser k-mesh, printed by the script:
step   energy/eV  volume/Å³  force/(eV/Å)  pressure/GPa  cycles
   1   -941.3493   1352.862        0.1722         0.177      17
   2  -941.32178   1325.976        0.1762         0.607      50
   3  -941.37531   1349.644        0.0236         0.032      29

VASP's OSZICAR for Cs2K2Rb3Tl2Au3Cl8F4, on the final 6×2×1 k-mesh:
       N       E                     dE             d eps       ncg     rms          rms(c)
DAV:   1    -0.941382107850E+03   -0.94138E+03   -0.46180E-04  6440   0.544E-02    0.142E-01
DAV:   2    -0.941382112182E+03   -0.43325E-05   -0.43565E-05  3944   0.380E-02    0.134E-01
DAV:   3    -0.941382114849E+03   -0.26669E-05   -0.20939E-05  3872   0.295E-02    0.283E-02
DAV:   4    -0.941382115504E+03   -0.65467E-06   -0.73325E-06  3176   0.190E-02    0.124E-02
DAV:   5    -0.941382115177E+03    0.32708E-06   -0.42052E-06  3072   0.142E-02
   1 F= -.94138212E+03 E0= -.94138212E+03  d E =-.111968E-34

Cs3K3Rb4Tl3Au3Cl11F5, as DFT relaxed it:
P1; a 8.619, b 8.779, c 12.962, α 85.9, β 74.9, γ 87.0
Cs 0.589 0.758 0.296
Cs 0.952 0.020 0.972
Cs 0.121 0.537 0.472
K 0.805 0.267 0.754
K 0.490 0.479 0.986
K 0.515 0.059 0.000
Rb 0.926 0.477 0.015
Rb 0.309 0.210 0.764
Rb 0.671 0.423 0.491
Rb 0.760 0.811 0.764
Tl 0.109 0.228 0.274
Tl 0.062 0.024 0.548
Tl 0.335 0.745 0.670
Au 0.610 0.264 0.235
Au 0.214 0.790 0.127
Au 0.575 0.995 0.517
Cl 0.412 0.445 0.233
Cl 0.234 0.729 0.956
Cl 0.921 0.514 0.264
Cl 0.674 0.752 0.021
Cl 0.770 0.807 0.512
Cl 0.200 0.862 0.294
Cl 0.807 0.083 0.241
Cl 0.388 0.187 0.506
Cl 0.215 0.248 0.032
Cl 0.056 0.529 0.748
Cl 0.544 0.511 0.741
F 0.414 0.625 0.504
F 0.019 0.046 0.741
F 0.927 0.264 0.543
F 0.578 0.069 0.799
F 0.722 0.274 0.963
Cs has 6 to 8 Cl/F at 2.82–3.81 Å; Rb has 6 Cl/F at 2.69–3.56 Å; K has 4 or 6 Cl/F at 2.51–3.22 Å; Tl has 3 to 5 Cl/F at 2.36–3.38 Å (uncounted ones from 3.45); Au has 2 Cl at 2.27–2.29 Å.

The relaxation of Cs3K3Rb4Tl3Au3Cl11F5 on the coarser k-mesh, printed by the script:
step   energy/eV  volume/Å³  force/(eV/Å)  pressure/GPa  cycles
   1  -610.13195    950.437        0.1683         0.184      14
   2  -610.12463    931.554         0.172         0.509      20
   3  -610.16304    943.831        0.0223         0.034      23

VASP's OSZICAR for Cs3K3Rb4Tl3Au3Cl11F5, on the final 3×3×2 k-mesh:
       N       E                     dE             d eps       ncg     rms          rms(c)
DAV:   1    -0.610208309769E+03   -0.61021E+03   -0.70963E+00  5480   0.140E+01    0.742E+00
DAV:   2    -0.610185893503E+03    0.22416E-01   -0.82693E-01  6528   0.693E+00    0.597E+00
DAV:   3    -0.610176043134E+03    0.98504E-02   -0.14150E-01  7464   0.228E+00    0.500E+00
DAV:   4    -0.610170581829E+03    0.54613E-02   -0.52524E-02  7080   0.177E+00    0.160E+00
DAV:   5    -0.610170117905E+03    0.46392E-03   -0.21834E-02  7080   0.906E-01    0.853E-01
DAV:   6    -0.610169608054E+03    0.50985E-03   -0.61082E-03  7536   0.355E-01    0.720E-01
DAV:   7    -0.610169373343E+03    0.23471E-03   -0.18029E-03  7584   0.295E-01    0.491E-01
DAV:   8    -0.610169264432E+03    0.10891E-03   -0.75449E-04  7576   0.155E-01    0.339E-01
DAV:   9    -0.610169152309E+03    0.11212E-03   -0.38657E-04  7168   0.135E-01    0.100E-01
DAV:  10    -0.610169165613E+03   -0.13303E-04   -0.17873E-04  6960   0.601E-02    0.815E-02
DAV:  11    -0.610169150668E+03    0.14944E-04   -0.25132E-05  3664   0.458E-02    0.368E-02
DAV:  12    -0.610169144532E+03    0.61364E-05   -0.33049E-05  3896   0.334E-02
   1 F= -.61016914E+03 E0= -.61016914E+03  d E =-.398261E-50

The lowest states of the two searches for Cs3K3Rb3Tl3Au3Cl10F5, in the potential:
group  atoms  Å³/atom  meV/atom
P1        30    31.08       0.0
P1        60    30.94       2.6
P1        30    30.88       2.8
P1        30    31.32       3.0
P1        30    29.98       3.2
P1        30    31.25       3.2
P1        30    29.88       4.7
P1        60    29.86       5.1
P1        30    29.50       6.2
P1        60    29.78       6.4
P1        60    29.97       6.4
P1        30    29.54       6.6

The lowest of them:
P1; a 9.272, b 10.283, c 10.357, α 87.0, β 72.2, γ 82.6
Cs 0.703 0.932 0.315
Cs 0.794 0.474 0.022
Cs 0.277 0.025 0.673
K 0.997 0.462 0.336
K 0.979 0.794 0.667
K 0.152 0.073 0.339
Rb 0.493 0.626 0.652
Rb 0.138 0.736 0.001
Rb 0.302 0.341 0.011
Tl 0.461 0.294 0.339
Tl 0.517 0.881 0.969
Tl 0.772 0.165 0.658
Au 0.892 0.118 0.020
Au 0.125 0.423 0.666
Au 0.332 0.696 0.328
Cl 0.888 0.500 0.655
Cl 0.085 0.763 0.338
Cl 0.643 0.171 0.027
Cl 0.360 0.344 0.680
Cl 0.576 0.631 0.325
Cl 0.137 0.065 0.024
Cl 0.808 0.807 0.981
Cl 0.644 0.894 0.665
Cl 0.822 0.219 0.370
Cl 0.474 0.602 0.962
F 0.008 0.034 0.591
F 0.231 0.301 0.278
F 0.224 0.762 0.731
F 0.411 0.071 0.389
F 0.052 0.505 0.088
Cs has 6 Cl/F at 2.74–3.80 Å (uncounted ones from 3.89); Rb has 5 or 6 Cl/F at 2.61–3.46 Å; K has 5 or 6 Cl/F at 2.48–3.32 Å; Tl has 3 or 5 Cl/F at 2.34–3.44 Å (uncounted ones from 3.49); Au has 2 Cl at 2.27–2.28 Å.

The lowest states of the two searches for Cs2K2Rb3Tl2Au3Cl8F4, in the potential:
group  atoms  Å³/atom  meV/atom
P1        48    28.18       0.0
Cm        48    28.75       0.7
P1        48    28.79       0.7
P1        48    28.80       1.0
P1        48    28.82       1.6
P1        48    28.82       2.1
P1        24    29.39      12.7
P1        48    28.96      15.8
P1        48    28.82      16.2
P1        48    28.63      17.0
P1        24    28.76      17.5
P1        24    28.68      17.5

The lowest of them:
P1; a 4.184, b 15.291, c 21.319, α 97.3, β 90.8, γ 90.2
Cs 0.009 0.362 0.009
Cs 0.993 0.084 0.823
Cs 0.012 0.862 0.006
Cs 0.995 0.582 0.823
K 0.461 0.760 0.351
K 0.982 0.603 0.495
K 0.490 0.463 0.643
K 0.489 0.145 0.492
Rb 0.999 0.135 0.184
Rb 0.981 0.854 0.498
Rb 0.988 0.671 0.668
Rb 0.974 0.042 0.332
Rb 0.987 0.359 0.509
Rb 0.481 0.267 0.354
Tl 0.917 0.551 0.324
Tl 0.488 0.962 0.648
Tl 0.075 0.639 0.180
Tl 0.514 0.214 0.667
Au 0.509 0.113 0.008
Au 0.254 0.319 0.811
Au 0.260 0.408 0.191
Au 0.519 0.612 0.007
Au 0.269 0.818 0.815
Au 0.248 0.901 0.190
Cl 0.530 0.480 0.121
Cl 0.509 0.228 0.087
Cl 0.003 0.378 0.731
Cl 0.478 0.954 0.422
Cl 0.967 0.832 0.259
Cl 0.507 0.494 0.930
Cl 0.495 0.255 0.889
Cl 0.485 0.734 0.564
Cl 0.504 0.976 0.120
Cl 0.531 0.729 0.084
Cl 0.004 0.877 0.737
Cl 0.477 0.469 0.426
Cl 0.969 0.335 0.257
Cl 0.508 0.997 0.931
Cl 0.509 0.752 0.892
Cl 0.000 0.083 0.589
F 0.462 0.624 0.269
F 0.490 0.076 0.731
F 0.962 0.703 0.403
F 0.988 0.513 0.589
F 0.483 0.120 0.273
F 0.492 0.597 0.728
F 0.986 0.200 0.424
F 0.491 0.296 0.569
Cs has 7 or 8 Cl/F at 2.86–3.54 Å; Rb has 6 or 7 Cl/F at 2.66–3.79 Å; K has 6 Cl/F at 2.54–3.21 Å; Tl has 5 or 6 Cl/F at 2.31–3.50 Å (uncounted ones from 3.24); Au has 2 Cl at 2.27–2.28 Å.

The lowest states of the two searches for CsKRbTlAuCl3F2, in the potential:
group  atoms  Å³/atom  meV/atom
Cm        10    26.81       0.0
P1        30    26.72       0.5
P1        30    26.72       1.0
P1        20    26.67       1.3
P1        30    26.79       1.5
P1        30    26.70       2.6
Cm        10    26.62       3.6
P1        30    27.02       5.9
P1        30    26.70       5.9
P1        30    26.95       6.5
P1        30    26.93       7.3
P1        20    26.70       8.4

The lowest of them:
P1; a 3.919, b 7.657, c 9.237, α 81.9, β 77.8, γ 90.0
Cs 0.257 0.233 0.937
K 0.189 0.732 0.074
Rb 0.484 0.561 0.483
Tl 0.559 0.020 0.333
Au 0.879 0.926 0.690
Cl 0.835 0.633 0.776
Cl 0.640 0.420 0.173
Cl 0.918 0.222 0.613
F 0.690 0.968 0.070
F 0.049 0.786 0.351
Cs has 8 Cl/F at 2.95–3.75 Å; Rb has 7 Cl/F at 2.76–3.41 Å; K has 7 Cl/F at 2.60–3.50 Å; Tl has 4 Cl/F at 2.46–3.19 Å; Au has 2 Cl at 2.27 Å.

The lowest states of the two searches for Cs2K2Rb2Tl2Au2Cl7F3, in the potential:
group  atoms  Å³/atom  meV/atom
P1        20    28.99       0.0
P1        20    28.14       0.0
P1        40    28.14       0.4
P1        20    28.77       0.7
P1        20    29.16       0.8
P1        20    29.18       0.8
P1        20    28.80       0.9
P1        40    28.09       1.1
P1        20    28.89       1.5
P1        20    28.41       1.9
Cm        40    28.18       2.1
Pc        40    28.50       3.6

The lowest of them:
P1; a 7.678, b 8.338, c 9.724, α 88.5, β 78.7, γ 71.9
Cs 0.439 0.891 0.208
Cs 0.109 0.018 0.615
K 0.005 0.291 0.987
K 0.655 0.598 0.799
Rb 0.144 0.515 0.604
Rb 0.982 0.742 0.009
Tl 0.476 0.433 0.173
Tl 0.615 0.077 0.773
Au 0.769 0.976 0.399
Au 0.782 0.463 0.402
Cl 0.063 0.277 0.305
Cl 0.713 0.112 0.055
Cl 0.481 0.171 0.457
Cl 0.337 0.433 0.895
Cl 0.508 0.656 0.507
Cl 0.051 0.772 0.338
Cl 0.310 0.933 0.899
F 0.942 0.336 0.742
F 0.709 0.571 0.057
F 0.883 0.790 0.756
Cs has 7 Cl/F at 2.76–3.67 Å; Rb has 6 Cl/F at 2.64–3.40 Å; K has 6 Cl/F at 2.52–3.23 Å; Tl has 3 or 5 Cl/F at 2.49–3.42 Å (uncounted ones from 3.48); Au has 2 Cl at 2.27–2.28 Å.

The lowest states of the two searches for Cs3K3Rb3Tl3Au4Cl11F5, in the potential:
group  atoms  Å³/atom  meV/atom
P1        64    29.60       0.0
P1        64    29.55       0.1
P1        32    29.50       0.2
P1        64    29.59       0.3
P1        64    29.49       0.8
P1        64    29.46       1.1
P1        32    29.29       6.0
P1        64    28.71       6.0
P1        64    29.49       6.2
P1        32    29.32       6.7
P1        64    29.44       6.7
P1        64    29.40       6.7

The lowest of them:
P1; a 11.336, b 12.465, c 14.569, α 98.4, β 110.1, γ 94.4
Cs 0.185 0.971 0.520
Cs 0.764 0.135 0.494
Cs 0.805 0.742 0.596
Cs 0.679 0.471 0.019
Cs 0.257 0.630 0.990
Cs 0.681 0.698 0.290
K 0.537 0.972 0.623
K 0.405 0.678 0.419
K 0.486 0.271 0.730
K 0.034 0.472 0.121
K 0.906 0.174 0.920
K 0.991 0.773 0.231
Rb 0.348 0.953 0.278
Rb 0.183 0.206 0.801
Rb 0.235 0.700 0.629
Rb 0.846 0.448 0.780
Rb 0.296 0.238 0.092
Rb 0.728 0.200 0.122
Tl 0.071 0.122 0.271
Tl 0.614 0.440 0.506
Tl 0.499 0.005 0.869
Tl 0.570 0.619 0.769
Tl 0.119 0.945 0.008
Tl 0.998 0.500 0.366
Au 0.120 0.913 0.756
Au 0.336 0.274 0.385
Au 0.222 0.364 0.541
Au 0.652 0.981 0.215
Au 0.606 0.402 0.248
Au 0.835 0.777 0.888
Au 0.718 0.865 0.041
Au 0.144 0.474 0.709
Cl 0.763 0.322 0.345
Cl 0.594 0.885 0.439
Cl 0.427 0.150 0.481
Cl 0.976 0.002 0.656
Cl 0.759 0.907 0.795
Cl 0.871 0.006 0.062
Cl 0.845 0.958 0.320
Cl 0.728 0.192 0.714
Cl 0.991 0.724 0.446
Cl 0.083 0.221 0.539
Cl 0.463 0.016 0.111
Cl 0.271 0.825 0.850
Cl 0.095 0.379 0.940
Cl 0.923 0.649 0.978
Cl 0.457 0.483 0.143
Cl 0.256 0.397 0.286
Cl 0.368 0.508 0.554
Cl 0.338 0.454 0.816
Cl 0.229 0.694 0.212
Cl 0.476 0.226 0.945
Cl 0.572 0.722 0.028
Cl 0.953 0.503 0.603
F 0.364 0.812 0.552
F 0.133 0.956 0.312
F 0.188 0.079 0.160
F 0.610 0.594 0.434
F 0.398 0.065 0.716
F 0.859 0.312 0.047
F 0.629 0.454 0.812
F 0.687 0.572 0.661
F 0.118 0.099 0.935
F 0.896 0.566 0.215
Cs has 7 or 8 Cl/F at 2.84–3.92 Å (uncounted ones from 3.95); Rb has 4 to 7 Cl/F at 2.57–3.62 Å (uncounted ones from 3.56); K has 5 or 6 Cl/F at 2.51–3.58 Å; Tl has 3 Cl/F at 2.32–3.28 Å; Au has 2 Cl at 2.26–2.29 Å.

The lowest states of the two searches for Cs3K3Rb4Tl3Au3Cl11F5, in the potential:
group  atoms  Å³/atom  meV/atom
P1        32    29.70       0.0
P1        64    29.70       1.3
P1        32    28.52       1.8
P1        32    29.66       2.3
P1        64    28.30       2.5
P1        32    28.17       2.8
P1        32    29.98       3.0
P1        64    28.56       3.1
P1        64    29.75       3.1
P1        64    28.57       3.2
P1        32    28.77       3.5
P1        32    29.95       3.6

The lowest of them:
P1; a 8.616, b 8.822, c 12.990, α 86.0, β 74.9, γ 87.0
Cs 0.592 0.750 0.295
Cs 0.954 0.020 0.970
Cs 0.121 0.537 0.470
K 0.803 0.269 0.755
K 0.489 0.481 0.988
K 0.516 0.062 0.998
Rb 0.927 0.480 0.013
Rb 0.311 0.216 0.762
Rb 0.670 0.429 0.495
Rb 0.758 0.811 0.763
Tl 0.104 0.224 0.267
Tl 0.063 0.033 0.549
Tl 0.330 0.740 0.671
Au 0.607 0.257 0.236
Au 0.213 0.791 0.132
Au 0.584 0.994 0.514
Cl 0.410 0.438 0.236
Cl 0.227 0.727 0.964
Cl 0.917 0.506 0.265
Cl 0.676 0.754 0.019
Cl 0.774 0.804 0.511
Cl 0.207 0.862 0.298
Cl 0.803 0.075 0.236
Cl 0.398 0.186 0.508
Cl 0.215 0.251 0.026
Cl 0.053 0.529 0.747
Cl 0.542 0.514 0.744
F 0.412 0.624 0.506
F 0.020 0.050 0.740
F 0.927 0.269 0.545
F 0.578 0.070 0.799
F 0.723 0.277 0.964
Cs has 6 or 7 Cl/F at 2.82–3.66 Å; Rb has 6 Cl/F at 2.69–3.50 Å; K has 4 or 6 Cl/F at 2.50–3.21 Å; Tl has 3 or 5 Cl/F at 2.34–3.29 Å; Au has 2 Cl at 2.26–2.28 Å.
